# More states and competing phases in DFT: Ca5Mg4H14S2

DFT here is VASP in r²SCAN+rVV10.

S2, as DFT relaxed it:
P1; a 7.337, b 9.058, c 9.757, α 74.7, β 78.7, γ 78.5
Ca 0.926 0.077 0.080
Ca 0.072 0.357 0.226
Ca 0.389 0.659 0.674
Ca 0.723 0.722 0.274
Ca 0.035 0.036 0.713
Ca 0.425 0.068 0.088
Ca 0.572 0.364 0.229
Ca 0.897 0.662 0.648
Ca 0.214 0.727 0.271
Ca 0.533 0.032 0.720
Mg 0.871 0.024 0.405
Mg 0.772 0.360 0.535
Mg 0.558 0.693 0.969
Mg 0.667 0.328 0.862
Mg 0.464 0.982 0.413
Mg 0.244 0.410 0.538
Mg 0.051 0.693 0.965
Mg 0.173 0.324 0.869
H 0.599 0.765 0.493
H 0.928 0.761 0.404
H 0.845 0.210 0.249
H 0.596 0.757 0.761
H 0.319 0.936 0.597
H 0.789 0.457 0.333
H 0.508 0.409 0.516
H 0.256 0.203 0.658
H 0.189 0.482 0.712
H 0.670 0.488 0.692
H 0.745 0.197 0.700
H 0.015 0.640 0.172
H 0.152 0.212 0.060
H 0.431 0.870 0.278
H 0.977 0.453 0.548
H 0.226 0.650 0.503
H 0.366 0.174 0.281
H 0.090 0.754 0.759
H 0.856 0.929 0.605
H 0.266 0.446 0.334
H 0.979 0.189 0.469
H 0.602 0.109 0.475
H 0.964 0.214 0.852
H 0.710 0.977 0.273
H 0.443 0.212 0.857
H 0.517 0.629 0.183
H 0.646 0.213 0.054
H 0.095 0.986 0.266
S 0.254 0.899 0.959
S 0.852 0.488 0.975
S 0.753 0.899 0.965
S 0.354 0.490 0.982
Ca has 7 to 9 H/S at 2.18–3.14 Å; Mg has 6 or 7 H/S at 1.81–2.73 Å.

The relaxation of S2 on the coarser k-mesh, printed by the script:
step   energy/eV  volume/Å³  force/(eV/Å)  pressure/GPa  cycles
   1   -313.7249    608.494        0.0767         0.005      10
   2  -313.69861    596.398        0.0914         0.966      10
   3  -313.73656    607.753        0.1011        -0.184      13
   4  -313.73959    604.613        0.1104         0.008       9
   5  -313.74572    605.733        0.0248        -0.035       9

VASP's OSZICAR for S2, on the final 3×3×3 k-mesh:
       N       E                     dE             d eps       ncg     rms          rms(c)
DAV:   1    -0.313817201532E+03   -0.31382E+03   -0.63353E+00  5595   0.807E+00    0.253E+00
DAV:   2    -0.313797000975E+03    0.20201E-01   -0.47550E-01  7080   0.329E+00    0.219E+00
DAV:   3    -0.313780552905E+03    0.16448E-01   -0.36786E-02  7335   0.666E-01    0.205E+00
DAV:   4    -0.313772385768E+03    0.81671E-02   -0.12369E-02  7170   0.361E-01    0.385E-01
DAV:   5    -0.313770457439E+03    0.19283E-02   -0.12072E-02  6570   0.314E-01    0.310E-01
DAV:   6    -0.313770535951E+03   -0.78513E-04   -0.20769E-03  6735   0.153E-01    0.198E-01
DAV:   7    -0.313770510756E+03    0.25195E-04   -0.24385E-04  5715   0.407E-02    0.149E-01
DAV:   8    -0.313770486259E+03    0.24497E-04   -0.75092E-05  6105   0.339E-02    0.311E-02
DAV:   9    -0.313770490256E+03   -0.39975E-05   -0.41200E-05  4695   0.221E-02
   1 F= -.31377049E+03 E0= -.31377049E+03  d E =-.387614E-18

S3, as DFT relaxed it:
P1; a 7.291, b 9.104, c 9.800, α 75.6, β 79.2, γ 78.4
Ca 0.943 0.075 0.069
Ca 0.082 0.362 0.215
Ca 0.398 0.649 0.673
Ca 0.731 0.729 0.273
Ca 0.043 0.027 0.703
Ca 0.443 0.060 0.084
Ca 0.583 0.365 0.226
Ca 0.903 0.657 0.644
Ca 0.225 0.728 0.271
Ca 0.549 0.027 0.702
Mg 0.876 0.007 0.393
Mg 0.743 0.405 0.532
Mg 0.569 0.694 0.961
Mg 0.678 0.321 0.865
Mg 0.360 0.040 0.422
Mg 0.247 0.404 0.530
Mg 0.060 0.697 0.960
Mg 0.182 0.329 0.874
H 0.654 0.641 0.504
H 0.934 0.771 0.407
H 0.862 0.204 0.253
H 0.609 0.747 0.753
H 0.343 0.911 0.604
H 0.800 0.454 0.327
H 0.507 0.392 0.497
H 0.275 0.184 0.612
H 0.669 0.475 0.708
H 0.084 0.107 0.454
H 0.769 0.200 0.654
H 0.023 0.650 0.167
H 0.168 0.209 0.056
H 0.106 0.975 0.247
H 0.201 0.467 0.707
H 0.231 0.639 0.503
H 0.368 0.197 0.255
H 0.097 0.746 0.755
H 0.850 0.926 0.600
H 0.268 0.451 0.326
H 0.981 0.447 0.544
H 0.593 0.088 0.458
H 0.974 0.216 0.841
H 0.431 0.883 0.302
H 0.457 0.211 0.847
H 0.526 0.638 0.177
H 0.658 0.211 0.052
H 0.741 0.975 0.244
S 0.270 0.899 0.946
S 0.863 0.487 0.976
S 0.764 0.901 0.948
S 0.361 0.491 0.979
Ca has 7 to 10 H/S at 2.18–3.22 Å; Mg has 5 to 7 H/S at 1.80–2.73 Å.

The relaxation of S3 on the coarser k-mesh, printed by the script:
step   energy/eV  volume/Å³  force/(eV/Å)  pressure/GPa  cycles
   1  -313.68468     611.95        0.0786         0.004      10
   2  -313.65219    599.788        0.0748         0.979      10
   3  -313.69301    611.787        0.0866        -0.176      14
   4  -313.69355    609.751        0.0483         -0.03       9
   5  -313.69578    610.595        0.0089        -0.058      11

VASP's OSZICAR for S3, on the final 4×3×3 k-mesh:
       N       E                     dE             d eps       ncg     rms          rms(c)
DAV:   1    -0.313774170069E+03   -0.31377E+03   -0.63378E+00  7635   0.810E+00    0.260E+00
DAV:   2    -0.313751774665E+03    0.22395E-01   -0.46754E-01  9495   0.327E+00    0.213E+00
DAV:   3    -0.313734284180E+03    0.17490E-01   -0.38919E-02  9990   0.682E-01    0.200E+00
DAV:   4    -0.313726683141E+03    0.76010E-02   -0.11805E-02  9735   0.353E-01    0.399E-01
DAV:   5    -0.313724639585E+03    0.20436E-02   -0.11314E-02  9045   0.310E-01    0.303E-01
DAV:   6    -0.313724717426E+03   -0.77841E-04   -0.20595E-03  9120   0.148E-01    0.178E-01
DAV:   7    -0.313724700011E+03    0.17415E-04   -0.24596E-04  7680   0.399E-02    0.133E-01
DAV:   8    -0.313724680304E+03    0.19707E-04   -0.55994E-05  8070   0.314E-02    0.340E-02
DAV:   9    -0.313724682208E+03   -0.19045E-05   -0.35212E-05  7245   0.219E-02
   1 F= -.31372468E+03 E0= -.31372468E+03  d E =-.155776E-21

S4, as DFT relaxed it:
P1; a 7.276, b 9.161, c 9.767, α 73.4, β 80.0, γ 78.2
Ca 0.945 0.069 0.074
Ca 0.079 0.361 0.206
Ca 0.392 0.667 0.655
Ca 0.736 0.708 0.275
Ca 0.031 0.056 0.699
Ca 0.428 0.065 0.077
Ca 0.576 0.361 0.214
Ca 0.881 0.675 0.648
Ca 0.229 0.722 0.269
Ca 0.530 0.035 0.712
Mg 0.850 0.047 0.406
Mg 0.711 0.369 0.532
Mg 0.558 0.695 0.960
Mg 0.671 0.322 0.857
Mg 0.292 0.985 0.400
Mg 0.197 0.409 0.522
Mg 0.055 0.700 0.954
Mg 0.176 0.330 0.851
H 0.653 0.717 0.501
H 0.015 0.605 0.438
H 0.860 0.205 0.235
H 0.590 0.760 0.755
H 0.351 0.950 0.588
H 0.781 0.445 0.328
H 0.195 0.789 0.480
H 0.268 0.217 0.662
H 0.672 0.480 0.685
H 0.059 0.111 0.451
H 0.728 0.196 0.694
H 0.028 0.638 0.164
H 0.157 0.217 0.042
H 0.159 0.990 0.238
H 0.158 0.497 0.685
H 0.449 0.496 0.496
H 0.370 0.173 0.266
H 0.088 0.766 0.748
H 0.819 0.939 0.600
H 0.274 0.433 0.322
H 0.974 0.324 0.554
H 0.625 0.196 0.458
H 0.957 0.220 0.844
H 0.464 0.868 0.277
H 0.447 0.214 0.852
H 0.520 0.627 0.173
H 0.655 0.206 0.053
H 0.849 0.911 0.291
S 0.257 0.900 0.949
S 0.855 0.493 0.964
S 0.755 0.899 0.962
S 0.356 0.492 0.963
Ca has 8 to 10 H/S at 2.19–3.16 Å; Mg has 5 to 7 H/S at 1.86–2.76 Å.

The relaxation of S4 on the coarser k-mesh, printed by the script:
step   energy/eV  volume/Å³  force/(eV/Å)  pressure/GPa  cycles
   1   -313.6929    607.086        0.0595         0.004      10
   2  -313.66035    595.024        0.0599         1.025      10
   3  -313.70198    606.134        0.0223         -0.08      13

VASP's OSZICAR for S4, on the final 4×3×3 k-mesh:
       N       E                     dE             d eps       ncg     rms          rms(c)
DAV:   1    -0.313786096825E+03   -0.31379E+03   -0.63230E+00  7620   0.807E+00    0.262E+00
DAV:   2    -0.313761776062E+03    0.24321E-01   -0.47167E-01  9600   0.325E+00    0.212E+00
DAV:   3    -0.313743677773E+03    0.18098E-01   -0.40066E-02  9945   0.690E-01    0.197E+00
DAV:   4    -0.313736092641E+03    0.75851E-02   -0.13039E-02  9570   0.357E-01    0.385E-01
DAV:   5    -0.313734337685E+03    0.17550E-02   -0.10420E-02  9045   0.289E-01    0.275E-01
DAV:   6    -0.313734398364E+03   -0.60679E-04   -0.18967E-03  9135   0.138E-01    0.151E-01
DAV:   7    -0.313734388190E+03    0.10174E-04   -0.27812E-04  7725   0.396E-02    0.104E-01
DAV:   8    -0.313734371627E+03    0.16563E-04   -0.49880E-05  7590   0.312E-02    0.293E-02
DAV:   9    -0.313734371997E+03   -0.37005E-06   -0.25477E-05  5010   0.202E-02
   1 F= -.31373437E+03 E0= -.31373437E+03  d E =-.810963E-13

S5, as DFT relaxed it:
P1; a 7.326, b 9.041, c 9.854, α 73.5, β 78.0, γ 78.9
Ca 0.955 0.017 0.084
Ca 0.104 0.313 0.220
Ca 0.425 0.620 0.664
Ca 0.738 0.672 0.283
Ca 0.068 0.010 0.704
Ca 0.471 0.018 0.087
Ca 0.608 0.311 0.218
Ca 0.931 0.611 0.658
Ca 0.241 0.659 0.271
Ca 0.568 0.985 0.720
Mg 0.890 0.004 0.414
Mg 0.813 0.357 0.529
Mg 0.590 0.647 0.967
Mg 0.714 0.278 0.856
Mg 0.484 0.948 0.409
Mg 0.284 0.369 0.548
Mg 0.085 0.651 0.961
Mg 0.212 0.273 0.874
H 0.703 0.453 0.696
H 0.019 0.861 0.303
H 0.811 0.390 0.326
H 0.625 0.713 0.761
H 0.638 0.751 0.488
H 0.314 0.160 0.664
H 0.244 0.435 0.719
H 0.025 0.342 0.619
H 0.537 0.443 0.506
H 0.034 0.141 0.457
H 0.772 0.167 0.680
H 0.033 0.594 0.171
H 0.186 0.154 0.069
H 0.889 0.157 0.241
H 0.129 0.714 0.756
H 0.220 0.610 0.508
H 0.385 0.132 0.273
H 0.351 0.901 0.598
H 0.880 0.889 0.606
H 0.298 0.390 0.346
H 0.922 0.559 0.441
H 0.624 0.086 0.462
H 0.001 0.161 0.859
H 0.423 0.823 0.293
H 0.484 0.164 0.861
H 0.549 0.581 0.181
H 0.687 0.168 0.047
H 0.694 0.946 0.249
S 0.288 0.851 0.967
S 0.889 0.443 0.968
S 0.788 0.854 0.956
S 0.384 0.443 0.986
Ca has 7 to 9 H/S at 2.18–3.18 Å; Mg has 5 to 7 H/S at 1.81–2.85 Å.

The relaxation of S5 on the coarser k-mesh, printed by the script:
step   energy/eV  volume/Å³  force/(eV/Å)  pressure/GPa  cycles
   1  -313.70438    606.738         0.078        -0.004      10
   2  -313.67325    594.683        0.0768         0.997      10
   3  -313.71432    605.892        0.0274        -0.125      14

VASP's OSZICAR for S5, on the final 4×3×3 k-mesh:
       N       E                     dE             d eps       ncg     rms          rms(c)
DAV:   1    -0.313793547279E+03   -0.31379E+03   -0.63714E+00  7575   0.806E+00    0.261E+00
DAV:   2    -0.313769605622E+03    0.23942E-01   -0.46242E-01  9555   0.326E+00    0.213E+00
DAV:   3    -0.313752354719E+03    0.17251E-01   -0.39856E-02  9960   0.683E-01    0.199E+00
DAV:   4    -0.313745004043E+03    0.73507E-02   -0.12183E-02  9600   0.344E-01    0.384E-01
DAV:   5    -0.313743103154E+03    0.19009E-02   -0.10498E-02  9135   0.294E-01    0.295E-01
DAV:   6    -0.313743130952E+03   -0.27798E-04   -0.16878E-03  9180   0.132E-01    0.178E-01
DAV:   7    -0.313743115951E+03    0.15001E-04   -0.24427E-04  7770   0.371E-02    0.118E-01
DAV:   8    -0.313743102784E+03    0.13167E-04   -0.49982E-05  7755   0.289E-02
   1 F= -.31374310E+03 E0= -.31374310E+03  d E =-.444278E-32

S6, as DFT relaxed it:
P1; a 7.271, b 9.149, c 9.721, α 73.6, β 79.9, γ 78.4
Ca 0.939 0.070 0.080
Ca 0.078 0.360 0.229
Ca 0.402 0.663 0.666
Ca 0.742 0.732 0.276
Ca 0.039 0.052 0.699
Ca 0.452 0.075 0.082
Ca 0.587 0.357 0.220
Ca 0.893 0.678 0.656
Ca 0.239 0.703 0.279
Ca 0.535 0.037 0.721
Mg 0.834 0.033 0.405
Mg 0.722 0.367 0.529
Mg 0.565 0.696 0.970
Mg 0.690 0.331 0.854
Mg 0.320 0.975 0.414
Mg 0.208 0.401 0.533
Mg 0.066 0.700 0.963
Mg 0.178 0.332 0.870
H 0.651 0.753 0.500
H 0.017 0.592 0.453
H 0.872 0.204 0.244
H 0.598 0.758 0.765
H 0.357 0.945 0.604
H 0.777 0.460 0.329
H 0.458 0.488 0.514
H 0.274 0.207 0.661
H 0.162 0.490 0.696
H 0.699 0.488 0.679
H 0.736 0.202 0.701
H 0.029 0.635 0.173
H 0.163 0.208 0.065
H 0.419 0.876 0.266
H 0.996 0.306 0.521
H 0.222 0.773 0.490
H 0.354 0.175 0.275
H 0.100 0.766 0.756
H 0.818 0.940 0.606
H 0.290 0.436 0.330
H 0.070 0.073 0.448
H 0.631 0.200 0.466
H 0.973 0.221 0.847
H 0.671 0.009 0.266
H 0.446 0.220 0.854
H 0.534 0.629 0.180
H 0.668 0.219 0.045
H 0.984 0.887 0.292
S 0.264 0.901 0.964
S 0.864 0.494 0.971
S 0.765 0.900 0.964
S 0.364 0.491 0.972
Ca has 7 to 10 H/S at 2.16–3.13 Å; Mg has 5 to 7 H/S at 1.84–2.77 Å.

The relaxation of S6 on the coarser k-mesh, printed by the script:
step   energy/eV  volume/Å³  force/(eV/Å)  pressure/GPa  cycles
   1    -313.665    603.591        0.0649         0.005      10
   2  -313.63156    591.598        0.0734         1.037      10
   3  -313.67514    602.756        0.0165        -0.085      14

VASP's OSZICAR for S6, on the final 4×3×3 k-mesh:
       N       E                     dE             d eps       ncg     rms          rms(c)
DAV:   1    -0.313753778265E+03   -0.31375E+03   -0.63234E+00  7800   0.805E+00    0.242E+00
DAV:   2    -0.313732524419E+03    0.21254E-01   -0.44880E-01  9600   0.314E+00    0.215E+00
DAV:   3    -0.313714189861E+03    0.18335E-01   -0.39701E-02  9990   0.662E-01    0.188E+00
DAV:   4    -0.313708216626E+03    0.59732E-02   -0.11106E-02  9570   0.324E-01    0.378E-01
DAV:   5    -0.313706424916E+03    0.17917E-02   -0.94539E-03  9090   0.293E-01    0.245E-01
DAV:   6    -0.313706517114E+03   -0.92198E-04   -0.18040E-03  9120   0.136E-01    0.155E-01
DAV:   7    -0.313706500177E+03    0.16937E-04   -0.21923E-04  7830   0.373E-02    0.103E-01
DAV:   8    -0.313706480000E+03    0.20177E-04   -0.43750E-05  7500   0.289E-02    0.317E-02
DAV:   9    -0.313706476948E+03    0.30518E-05   -0.28143E-05  6930   0.212E-02
   1 F= -.31370648E+03 E0= -.31370648E+03  d E =-.829674E-35

S7, as DFT relaxed it:
P1; a 7.340, b 9.074, c 9.759, α 74.6, β 79.9, γ 78.1
Ca 0.939 0.088 0.074
Ca 0.076 0.382 0.208
Ca 0.392 0.671 0.660
Ca 0.732 0.740 0.266
Ca 0.033 0.048 0.709
Ca 0.439 0.085 0.074
Ca 0.580 0.373 0.217
Ca 0.886 0.675 0.636
Ca 0.229 0.736 0.260
Ca 0.537 0.051 0.702
Mg 0.848 0.061 0.397
Mg 0.720 0.415 0.530
Mg 0.562 0.707 0.957
Mg 0.678 0.334 0.855
Mg 0.281 0.997 0.401
Mg 0.233 0.402 0.532
Mg 0.056 0.711 0.953
Mg 0.173 0.344 0.858
H 0.650 0.677 0.499
H 0.959 0.727 0.395
H 0.867 0.229 0.234
H 0.595 0.771 0.751
H 0.349 0.957 0.588
H 0.780 0.465 0.327
H 0.223 0.779 0.479
H 0.254 0.214 0.666
H 0.664 0.499 0.701
H 0.053 0.140 0.461
H 0.750 0.218 0.675
H 0.022 0.656 0.159
H 0.161 0.226 0.047
H 0.100 0.989 0.270
H 0.170 0.506 0.690
H 0.456 0.477 0.526
H 0.350 0.190 0.267
H 0.089 0.774 0.748
H 0.826 0.946 0.589
H 0.270 0.459 0.330
H 0.968 0.439 0.547
H 0.614 0.203 0.454
H 0.960 0.227 0.846
H 0.439 0.887 0.265
H 0.452 0.229 0.845
H 0.526 0.640 0.171
H 0.657 0.226 0.048
H 0.737 0.991 0.266
S 0.260 0.913 0.952
S 0.858 0.504 0.965
S 0.758 0.916 0.952
S 0.355 0.503 0.971
Ca has 7 to 9 H/S at 2.18–3.16 Å; Mg has 5 or 6 H/S at 1.81–2.78 Å.

The relaxation of S7 on the coarser k-mesh, printed by the script:
step   energy/eV  volume/Å³  force/(eV/Å)  pressure/GPa  cycles
   1  -313.58964     608.34        0.0856         0.012      10
   2  -313.55623    596.251        0.0825         1.018      10
   3  -313.59742    608.019        0.0354        -0.141      13

VASP's OSZICAR for S7, on the final 3×3×3 k-mesh:
       N       E                     dE             d eps       ncg     rms          rms(c)
DAV:   1    -0.313674699879E+03   -0.31367E+03   -0.63534E+00  5595   0.810E+00    0.259E+00
DAV:   2    -0.313651306130E+03    0.23394E-01   -0.47068E-01  7080   0.328E+00    0.214E+00
DAV:   3    -0.313633576541E+03    0.17730E-01   -0.39720E-02  7320   0.686E-01    0.200E+00
DAV:   4    -0.313625927942E+03    0.76486E-02   -0.12322E-02  7110   0.355E-01    0.397E-01
DAV:   5    -0.313623880972E+03    0.20470E-02   -0.11304E-02  6630   0.309E-01    0.297E-01
DAV:   6    -0.313623938809E+03   -0.57837E-04   -0.20448E-03  6735   0.148E-01    0.166E-01
DAV:   7    -0.313623928565E+03    0.10244E-04   -0.26092E-04  5745   0.404E-02    0.125E-01
DAV:   8    -0.313623911441E+03    0.17124E-04   -0.50918E-05  5715   0.303E-02    0.300E-02
DAV:   9    -0.313623912610E+03   -0.11692E-05   -0.26808E-05  3960   0.210E-02
   1 F= -.31362391E+03 E0= -.31362391E+03  d E =-.121438E-23

S8, as DFT relaxed it:
P1; a 7.275, b 9.159, c 9.758, α 73.0, β 79.9, γ 78.1
Ca 0.893 0.081 0.073
Ca 0.038 0.373 0.218
Ca 0.342 0.688 0.651
Ca 0.689 0.738 0.271
Ca 0.996 0.055 0.707
Ca 0.406 0.086 0.070
Ca 0.543 0.369 0.208
Ca 0.852 0.688 0.652
Ca 0.198 0.718 0.277
Ca 0.496 0.074 0.698
Mg 0.782 0.010 0.399
Mg 0.665 0.424 0.519
Mg 0.518 0.713 0.955
Mg 0.640 0.345 0.847
Mg 0.392 0.018 0.397
Mg 0.175 0.377 0.529
Mg 0.020 0.710 0.961
Mg 0.133 0.339 0.854
H 0.899 0.551 0.471
H 0.117 0.752 0.499
H 0.848 0.189 0.258
H 0.550 0.781 0.748
H 0.285 0.962 0.589
H 0.736 0.444 0.320
H 0.481 0.619 0.443
H 0.197 0.208 0.698
H 0.627 0.515 0.682
H 0.315 0.200 0.252
H 0.725 0.233 0.667
H 0.982 0.643 0.172
H 0.118 0.221 0.050
H 0.625 0.018 0.238
H 0.126 0.496 0.676
H 0.436 0.341 0.555
H 0.359 0.898 0.277
H 0.053 0.775 0.755
H 0.819 0.964 0.591
H 0.247 0.457 0.326
H 0.041 0.244 0.472
H 0.546 0.136 0.446
H 0.912 0.230 0.848
H 0.625 0.836 0.474
H 0.420 0.236 0.842
H 0.491 0.645 0.165
H 0.621 0.231 0.039
H 0.929 0.885 0.278
S 0.218 0.912 0.961
S 0.820 0.506 0.961
S 0.720 0.915 0.950
S 0.317 0.505 0.964
Ca has 7 to 10 H/S at 2.18–3.17 Å; Mg has 5 to 7 H/S at 1.85–2.75 Å.

The relaxation of S8 on the coarser k-mesh, printed by the script:
step   energy/eV  volume/Å³  force/(eV/Å)  pressure/GPa  cycles
   1  -313.62015    604.025        0.0513         0.017      10
   2  -313.58288    592.025        0.0513         1.074      10
   3  -313.62637    603.719        0.0303        -0.091      13

VASP's OSZICAR for S8, on the final 4×3×3 k-mesh:
       N       E                     dE             d eps       ncg     rms          rms(c)
DAV:   1    -0.313704698703E+03   -0.31370E+03   -0.63245E+00  7560   0.802E+00    0.255E+00
DAV:   2    -0.313683684632E+03    0.21014E-01   -0.46859E-01  9645   0.329E+00    0.217E+00
DAV:   3    -0.313667275259E+03    0.16409E-01   -0.36973E-02  9990   0.669E-01    0.204E+00
DAV:   4    -0.313659558892E+03    0.77164E-02   -0.12686E-02  9570   0.351E-01    0.380E-01
DAV:   5    -0.313657741285E+03    0.18176E-02   -0.10793E-02  9015   0.296E-01    0.300E-01
DAV:   6    -0.313657821056E+03   -0.79771E-04   -0.20255E-03  9270   0.145E-01    0.181E-01
DAV:   7    -0.313657807178E+03    0.13878E-04   -0.22513E-04  7785   0.363E-02    0.133E-01
DAV:   8    -0.313657786695E+03    0.20483E-04   -0.53806E-05  7995   0.315E-02    0.220E-02
DAV:   9    -0.313657789381E+03   -0.26861E-05   -0.37147E-05  5790   0.210E-02
   1 F= -.31365779E+03 E0= -.31365779E+03  d E =-.261955E-33

S29, as DFT relaxed it:
P1; a 7.303, b 8.774, c 9.840, α 79.8, β 79.0, γ 77.6
Ca 0.935 0.069 0.062
Ca 0.079 0.339 0.236
Ca 0.373 0.751 0.623
Ca 0.719 0.720 0.270
Ca 0.040 0.122 0.681
Ca 0.662 0.395 0.848
Ca 0.441 0.072 0.065
Ca 0.888 0.724 0.626
Ca 0.234 0.719 0.272
Ca 0.516 0.117 0.691
Mg 0.943 0.021 0.402
Mg 0.746 0.427 0.525
Mg 0.552 0.733 0.951
Mg 0.499 0.050 0.392
Mg 0.320 0.431 0.508
Mg 0.055 0.721 0.954
Mg 0.588 0.367 0.199
Mg 0.157 0.374 0.875
H 0.676 0.668 0.508
H 0.942 0.802 0.385
H 0.820 0.203 0.260
H 0.608 0.663 0.770
H 0.488 0.806 0.129
H 0.836 0.474 0.344
H 0.528 0.254 0.467
H 0.345 0.030 0.567
H 0.488 0.469 0.633
H 0.000 0.206 0.455
H 0.745 0.246 0.667
H 0.991 0.795 0.132
H 0.154 0.225 0.046
H 0.141 0.010 0.236
H 0.236 0.297 0.676
H 0.204 0.643 0.518
H 0.393 0.210 0.256
H 0.129 0.613 0.781
H 0.064 0.913 0.568
H 0.176 0.468 0.365
H 0.895 0.461 0.654
H 0.702 0.977 0.519
H 0.959 0.252 0.864
H 0.427 0.848 0.382
H 0.428 0.255 0.867
H 0.499 0.531 0.327
H 0.653 0.230 0.051
H 0.674 0.986 0.224
S 0.269 0.930 0.873
S 0.830 0.524 0.037
S 0.777 0.931 0.866
S 0.335 0.524 0.043
Ca has 8 or 9 H/S at 2.12–3.12 Å; Mg has 5 to 7 H/S at 1.79–2.91 Å.

The relaxation of S29 on the coarser k-mesh, printed by the script:
step   energy/eV  volume/Å³  force/(eV/Å)  pressure/GPa  cycles
   1  -313.50719    598.706        0.0667         0.011      10
   2  -313.46962    586.811        0.0702         1.085      10
   3  -313.51498    598.419        0.0166        -0.096      13

VASP's OSZICAR for S29, on the final 4×3×3 k-mesh:
       N       E                     dE             d eps       ncg     rms          rms(c)
DAV:   1    -0.313561747568E+03   -0.31356E+03   -0.57919E+00  6555   0.766E+00    0.220E+00
DAV:   2    -0.313567316727E+03   -0.55692E-02   -0.39916E-01  9780   0.284E+00    0.257E+00
DAV:   3    -0.313561975211E+03    0.53415E-02   -0.20025E-02  9915   0.543E-01    0.234E+00
DAV:   4    -0.313552194311E+03    0.97809E-02   -0.18168E-02  9075   0.369E-01    0.305E-01
DAV:   5    -0.313551612781E+03    0.58153E-03   -0.58369E-03  9735   0.204E-01    0.169E-01
DAV:   6    -0.313551604287E+03    0.84933E-05   -0.87842E-04  8205   0.700E-02    0.101E-01
DAV:   7    -0.313551605617E+03   -0.13295E-05   -0.10836E-04  8025   0.279E-02
   1 F= -.31355161E+03 E0= -.31355161E+03  d E =-.512624E-16

F2, as DFT relaxed it:
P1; a 7.443, b 9.421, c 10.400, α 104.7, β 110.9, γ 101.4
Ca 0.964 0.442 0.674
Ca 0.608 0.075 0.653
Ca 0.093 0.318 0.995
Ca 0.919 0.659 0.978
Ca 0.162 0.037 0.284
Ca 0.463 0.438 0.672
Ca 0.109 0.070 0.652
Ca 0.586 0.318 0.991
Ca 0.429 0.684 0.986
Ca 0.683 0.028 0.322
Mg 0.556 0.399 0.316
Mg 0.205 0.927 0.926
Mg 0.838 0.728 0.274
Mg 0.754 0.748 0.607
Mg 0.006 0.375 0.297
Mg 0.716 0.930 0.929
Mg 0.330 0.726 0.274
Mg 0.295 0.741 0.633
H 0.991 0.920 0.995
H 0.025 0.878 0.730
H 0.693 0.255 0.207
H 0.123 0.693 0.872
H 0.756 0.915 0.124
H 0.752 0.134 0.920
H 0.790 0.406 0.846
H 0.577 0.763 0.242
H 0.965 0.933 0.387
H 0.942 0.211 0.747
H 0.695 0.588 0.076
H 0.434 0.409 0.135
H 0.761 0.931 0.533
H 0.769 0.600 0.708
H 0.421 0.877 0.874
H 0.627 0.862 0.718
H 0.122 0.232 0.189
H 0.628 0.695 0.874
H 0.353 0.915 0.122
H 0.268 0.136 0.927
H 0.299 0.418 0.863
H 0.066 0.769 0.219
H 0.415 0.933 0.387
H 0.438 0.219 0.741
H 0.204 0.588 0.075
H 0.933 0.430 0.126
H 0.299 0.924 0.607
H 0.275 0.589 0.714
S 0.562 0.250 0.473
S 0.903 0.596 0.449
S 0.068 0.251 0.480
S 0.381 0.579 0.435
Ca has 6 to 10 H/S at 2.19–3.01 Å; Mg has 4 to 6 H/S at 1.81–2.69 Å.

The relaxation of F2 on the coarser k-mesh, printed by the script:
step   energy/eV  volume/Å³  force/(eV/Å)  pressure/GPa  cycles
   1  -312.95273    624.391        0.0686         0.038      14
   2  -312.91244    611.984        0.0665         1.044      10
   3  -312.96036    624.535        0.0095        -0.092      14

VASP's OSZICAR for F2, on the final 4×3×3 k-mesh:
       N       E                     dE             d eps       ncg     rms          rms(c)
DAV:   1    -0.312987329507E+03   -0.31299E+03   -0.57355E+00  6825   0.766E+00    0.225E+00
DAV:   2    -0.312993438802E+03   -0.61093E-02   -0.43646E-01  9795   0.301E+00    0.264E+00
DAV:   3    -0.312986344611E+03    0.70942E-02   -0.22269E-02  9885   0.578E-01    0.249E+00
DAV:   4    -0.312975850861E+03    0.10494E-01   -0.14384E-02  9135   0.373E-01    0.401E-01
DAV:   5    -0.312974823018E+03    0.10278E-02   -0.13708E-02  9660   0.270E-01    0.296E-01
DAV:   6    -0.312974960410E+03   -0.13739E-03   -0.14486E-03  8220   0.108E-01    0.297E-01
DAV:   7    -0.312974965064E+03   -0.46538E-05   -0.30407E-05  7125   0.232E-02
   1 F= -.31297497E+03 E0= -.31297497E+03  d E =-.135773E-22

F2-2, as DFT relaxed it:
P1; a 7.438, b 9.413, c 10.078, α 76.2, β 69.3, γ 77.8
Ca 0.782 0.422 0.723
Ca 0.940 0.239 0.033
Ca 0.089 0.566 0.041
Ca 0.149 0.077 0.680
Ca 0.288 0.431 0.710
Ca 0.204 0.419 0.351
Ca 0.433 0.250 0.014
Ca 0.591 0.591 0.033
Ca 0.636 0.049 0.691
Ca 0.369 0.766 0.363
Mg 0.695 0.418 0.369
Mg 0.727 0.928 0.060
Mg 0.078 0.098 0.314
Mg 0.433 0.727 0.758
Mg 0.869 0.753 0.388
Mg 0.241 0.922 0.043
Mg 0.616 0.052 0.346
Mg 0.937 0.730 0.769
H 0.982 0.988 0.014
H 0.690 0.858 0.271
H 0.536 0.285 0.772
H 0.844 0.745 0.990
H 0.325 0.049 0.853
H 0.209 0.094 0.108
H 0.811 0.440 0.161
H 0.655 0.768 0.801
H 0.406 0.913 0.653
H 0.851 0.139 0.262
H 0.480 0.530 0.863
H 0.690 0.353 0.967
H 0.755 0.931 0.477
H 0.976 0.597 0.270
H 0.477 0.838 0.114
H 0.102 0.865 0.272
H 0.043 0.277 0.782
H 0.296 0.742 0.977
H 0.674 0.062 0.904
H 0.607 0.112 0.154
H 0.348 0.466 0.118
H 0.186 0.664 0.797
H 0.948 0.927 0.698
H 0.147 0.294 0.207
H 0.900 0.531 0.878
H 0.184 0.368 0.945
H 0.298 0.005 0.388
H 0.475 0.555 0.281
S 0.914 0.243 0.514
S 0.586 0.605 0.534
S 0.446 0.244 0.495
S 0.066 0.615 0.547
Ca has 6 to 10 H/S at 2.17–2.91 Å; Mg has 4 to 6 H/S at 1.83–2.63 Å.

The relaxation of F2-2 on the coarser k-mesh, printed by the script:
step   energy/eV  volume/Å³  force/(eV/Å)  pressure/GPa  cycles
   1  -312.87566    636.038        0.0763        -0.002      10
   2  -312.84638    623.402        0.0799         0.975      10
   3  -312.89189    634.764         0.022        -0.091      13

VASP's OSZICAR for F2-2, on the final 4×3×3 k-mesh:
       N       E                     dE             d eps       ncg     rms          rms(c)
DAV:   1    -0.312913863562E+03   -0.31291E+03   -0.56117E+00  6930   0.768E+00    0.220E+00
DAV:   2    -0.312920194387E+03   -0.63308E-02   -0.43614E-01  9735   0.293E+00    0.256E+00
DAV:   3    -0.312915031248E+03    0.51631E-02   -0.20819E-02  9945   0.565E-01    0.244E+00
DAV:   4    -0.312905510247E+03    0.95210E-02   -0.11402E-02  9135   0.370E-01    0.362E-01
DAV:   5    -0.312904210362E+03    0.12999E-02   -0.11559E-02  9405   0.287E-01    0.381E-01
DAV:   6    -0.312904274433E+03   -0.64072E-04   -0.13344E-03  9345   0.117E-01    0.328E-01
DAV:   7    -0.312904269871E+03    0.45626E-05   -0.48145E-05  7515   0.241E-02
   1 F= -.31290427E+03 E0= -.31290427E+03  d E =-.261383E-39

F2-3, as DFT relaxed it:
P1; a 7.454, b 9.592, c 9.971, α 98.6, β 111.3, γ 101.5
Ca 0.937 0.400 0.643
Ca 0.058 0.252 0.972
Ca 0.902 0.592 0.984
Ca 0.178 0.036 0.302
Ca 0.773 0.738 0.666
Ca 0.424 0.382 0.638
Ca 0.079 0.074 0.653
Ca 0.381 0.579 0.945
Ca 0.649 0.062 0.229
Ca 0.236 0.754 0.573
Mg 0.492 0.382 0.274
Mg 0.205 0.907 0.934
Mg 0.605 0.047 0.618
Mg 0.829 0.765 0.276
Mg 0.010 0.422 0.302
Mg 0.702 0.916 0.935
Mg 0.355 0.760 0.276
Mg 0.527 0.258 0.961
H 0.948 0.968 0.896
H 0.114 0.871 0.717
H 0.636 0.276 0.174
H 0.049 0.712 0.862
H 0.842 0.937 0.154
H 0.715 0.125 0.984
H 0.047 0.449 0.886
H 0.610 0.837 0.280
H 0.047 0.909 0.446
H 0.869 0.181 0.733
H 0.693 0.630 0.099
H 0.385 0.397 0.068
H 0.768 0.933 0.567
H 0.739 0.515 0.712
H 0.462 0.865 0.973
H 0.562 0.890 0.719
H 0.219 0.230 0.192
H 0.677 0.714 0.865
H 0.312 0.948 0.151
H 0.285 0.113 0.923
H 0.227 0.317 0.780
H 0.070 0.765 0.228
H 0.376 0.903 0.447
H 0.596 0.420 0.890
H 0.245 0.642 0.092
H 0.942 0.406 0.104
H 0.429 0.142 0.704
H 0.257 0.562 0.699
S 0.559 0.219 0.452
S 0.850 0.573 0.425
S 0.030 0.228 0.434
S 0.376 0.567 0.422
Ca has 6 to 9 H/S at 2.15–3.00 Å; Mg has 4 to 6 H/S at 1.79–2.66 Å.

The relaxation of F2-3 on the coarser k-mesh, printed by the script:
step   energy/eV  volume/Å³  force/(eV/Å)  pressure/GPa  cycles
   1  -312.84801    632.608        0.0829        -0.006       9
   2  -312.81644    620.039        0.0821         0.961       9
   3  -312.85896    632.039        0.0644        -0.144      14
   4   -312.8555     630.54        0.0675        -0.047      10
   5  -312.86315    631.481        0.0182        -0.066      11

VASP's OSZICAR for F2-3, on the final 4×3×3 k-mesh:
       N       E                     dE             d eps       ncg     rms          rms(c)
DAV:   1    -0.312887775528E+03   -0.31289E+03   -0.56189E+00  6765   0.760E+00    0.220E+00
DAV:   2    -0.312894223520E+03   -0.64480E-02   -0.38685E-01  9735   0.290E+00    0.264E+00
DAV:   3    -0.312889482925E+03    0.47406E-02   -0.19621E-02  9930   0.563E-01    0.247E+00
DAV:   4    -0.312880565613E+03    0.89173E-02   -0.14506E-02  9105   0.362E-01    0.354E-01
DAV:   5    -0.312879496513E+03    0.10691E-02   -0.81567E-03  9705   0.241E-01    0.290E-01
DAV:   6    -0.312879517559E+03   -0.21046E-04   -0.10990E-03  8250   0.899E-02    0.224E-01
DAV:   7    -0.312879505737E+03    0.11822E-04   -0.64041E-05  7935   0.253E-02
   1 F= -.31287951E+03 E0= -.31287951E+03  d E =-.144742E-30

Ca2MgH6, as DFT relaxed it:
P-3m1; a 5.256, b 5.256, c 3.849, α 90.0, β 90.0, γ 120.0
Ca 2d 0.667 0.333 0.261
Mg 1a 0.000 0.000 0.000
H 6i 0.366 0.183 0.758
Ca has 12 H at 2.35–2.63 Å; Mg has 6 H at 1.91 Å.

The relaxation of Ca2MgH6 on the coarser k-mesh, printed by the script:
step  energy/eV  volume/Å³  force/(eV/Å)  pressure/GPa  cycles
   1  -52.54379      93.37        0.0402        -0.802       7
   2  -52.54593     91.515        0.0445         0.269       9
   3  -52.54882      92.09        0.0028        -0.149       9

VASP's OSZICAR for Ca2MgH6, on the final 6×5×5 k-mesh:
       N       E                     dE             d eps       ncg     rms          rms(c)
DAV:   1    -0.526247515290E+02   -0.52625E+02   -0.13393E+00  2304   0.107E+01    0.154E+00
DAV:   2    -0.525673283362E+02    0.57423E-01   -0.98077E-02  2480   0.245E+00    0.841E-01
DAV:   3    -0.525501519742E+02    0.17176E-01   -0.35589E-02  2528   0.166E+00    0.180E-01
DAV:   4    -0.525506061388E+02   -0.45416E-03   -0.31091E-03  1792   0.306E-01    0.978E-02
DAV:   5    -0.525507613556E+02   -0.15522E-03   -0.24295E-04  2528   0.144E-01    0.357E-02
DAV:   6    -0.525507741388E+02   -0.12783E-04   -0.27177E-05  2448   0.357E-02    0.240E-02
DAV:   7    -0.525507748900E+02   -0.75124E-06   -0.27493E-06  1744   0.969E-03
   1 F= -.52550775E+02 E0= -.52550775E+02  d E =-.217121E-37

Ca5MgS6, as DFT relaxed it:
C2/m; a 6.854, b 11.875, c 6.851, α 90.0, β 109.5, γ 90.0
Ca 4h 0.500 0.668 0.500
Ca 4g 0.500 0.834 0.000
Ca 2d 0.500 0.000 0.500
Mg 2a 0.000 0.000 0.000
S 8j 0.758 0.839 0.756
S 4i 0.759 0.000 0.242
Ca has 6 S at 2.79–2.89 Å; Mg has 6 S at 2.70–2.71 Å.

The relaxation of Ca5MgS6 on the coarser k-mesh, printed by the script:
step   energy/eV  volume/Å³  force/(eV/Å)  pressure/GPa  cycles
   1   -137.4208    267.061        0.0363        -0.965       9
   2  -137.43317    261.756        0.0355         0.302      10
   3  -137.43483    262.849        0.0022         0.048      11

VASP's OSZICAR for Ca5MgS6, on the final 4×4×4 k-mesh:
       N       E                     dE             d eps       ncg     rms          rms(c)
DAV:   1    -0.137429026492E+03   -0.13743E+03   -0.28373E+00  4016   0.930E+00    0.209E+00
DAV:   2    -0.137435892894E+03   -0.68664E-02   -0.16915E-01  5248   0.309E+00    0.225E+00
DAV:   3    -0.137436341649E+03   -0.44876E-03   -0.48314E-03  5200   0.636E-01    0.186E+00
DAV:   4    -0.137435771570E+03    0.57008E-03   -0.65894E-03  4608   0.499E-01    0.801E-02
DAV:   5    -0.137435838665E+03   -0.67095E-04   -0.84342E-04  4984   0.215E-01    0.481E-02
DAV:   6    -0.137435842694E+03   -0.40291E-05   -0.42873E-05  4616   0.578E-02    0.302E-02
DAV:   7    -0.137435839350E+03    0.33444E-05   -0.82322E-06  3464   0.207E-02
   1 F= -.13743584E+03 E0= -.13743584E+03  d E =-.794557E-25

MgS, as DFT relaxed it:
Fm-3m; a 5.181, b 5.181, c 5.181, α 90.0, β 90.0, γ 90.0
Mg 4a 0.000 0.000 0.000
S 4b 0.500 0.000 0.000
Mg has 6 S at 2.59 Å.

The relaxation of MgS on the coarser k-mesh, printed by the script:
step  energy/eV  volume/Å³  force/(eV/Å)  pressure/GPa  cycles
   1   -15.2587     35.331             0        -1.212       8
   2  -15.26082     34.629             0         0.406       8
   3  -15.26097     34.769             0          0.08       8

VASP's OSZICAR for MgS, on the final 8×8×8 k-mesh:
       N       E                     dE             d eps       ncg     rms          rms(c)
DAV:   1    -0.152637181358E+02   -0.15264E+02   -0.43742E-01  2112   0.144E+00    0.901E-01
DAV:   2    -0.152634022392E+02    0.31590E-03   -0.62963E-03  2512   0.221E-01    0.610E-01
DAV:   3    -0.152630883159E+02    0.31392E-03   -0.26822E-03  2544   0.101E-01    0.840E-02
DAV:   4    -0.152630451655E+02    0.43150E-04   -0.27407E-04  2400   0.326E-02    0.398E-02
DAV:   5    -0.152630373225E+02    0.78429E-05   -0.15108E-05  2512   0.139E-02    0.226E-02
DAV:   6    -0.152630410168E+02   -0.36943E-05   -0.42501E-07  2368   0.163E-03    0.414E-03
DAV:   7    -0.152630417792E+02   -0.76238E-06   -0.70820E-08  1552   0.472E-04    0.271E-04
DAV:   8    -0.152630416968E+02    0.82364E-07   -0.23375E-09  1472   0.160E-04
   1 F= -.15263042E+02 E0= -.15263042E+02  d E =-.197854E-31
